# A search for the first reaction for F1-1: Cs3K4Hg9Au2Cl27

Its self-consistent runs, the preliminary ones and those for corrections included. Energies and band edges depend on the cutoff and k-points, and different programs and functionals share no zero
| Program | Functional | Cutoff (eV) | Cell | Å³/atom | k-points | Energy (eV) | Pressure (GPa) | Largest force (eV/Å) |
| --- | --- | --- | --- | --- | --- | --- | --- | --- |
| VASP | r2scan+rvv10 (spin) | 500 | Cs2Au2Cl6 | 30.196 | 5 | −198.73638 |  | 0.2678 |
| VASP | r2scan+rvv10 | 600 | Cs2Au2Cl6 | 29.588 | 5 | −198.77891 | 0.004 | 0.0011 |
| VASP | r2scan+rvv10 | 600 | Cs2Au2Cl6 | 29.588 | 13 | −198.85734 | −0.043 | 0.1184 |
| VASP | r2scan+rvv10 | 600 | Cs2Au2Cl6 | 29.588 | 12 | −198.86231 | −0.046 | 0.1346 |
| VASP | r2scan+rvv10 (spin) | 500 | Cs9Hg9Cl27 | 33.381 | 3 | −895.74312 |  | 0.1173 |
| VASP | r2scan+rvv10 | 600 | Cs9Hg9Cl27 | 30.975 | 2 | −896.28238 | 0.043 | 0.0135 |
| VASP | r2scan+rvv10 | 600 | Cs9Hg9Cl27 | 30.975 | 6 | −896.29569 | 0.070 | 0.0196 |
| VASP | r2scan+rvv10 (spin) | 500 | Cs1Hg5Cl11 | 29.889 | 6 | −350.19690 |  | 0.0297 |
| VASP | r2scan+rvv10 | 600 | Cs1Hg5Cl11 | 27.801 | 6 | −350.36322 | 0.005 | 0.0137 |
| VASP | r2scan+rvv10 | 600 | Cs1Hg5Cl11 | 27.801 | 16 | −350.36467 | 0.059 | 0.0124 |
| VASP | r2scan+rvv10 (spin) | 500 | K4Hg4Cl12 | 27.496 | 6 | −324.95660 |  | 0.0364 |
| VASP | r2scan+rvv10 | 600 | K4Hg4Cl12 | 26.038 | 4 | −325.11151 | 0.029 | 0.0058 |
| VASP | r2scan+rvv10 | 600 | K4Hg4Cl12 | 26.038 | 16 | −325.11242 | 0.098 | 0.0093 |
| VASP | r2scan+rvv10 | 600 | N1H3 | 487.500 | 1 | −20.19734 | −0.005 | 0.0041 |
| VASP | r2scan+rvv10 (spin) | 500 | H12N4 | 7.914 | 8 | −82.50638 |  | 0.1259 |
| VASP | r2scan+rvv10 | 600 | H12N4 | 7.282 | 6 | −82.60072 | −0.082 | 0.0177 |
| VASP | r2scan+rvv10 | 600 | H12N4 | 7.282 | 22 | −82.60153 | −0.387 | 0.0177 |
| VASP | r2scan+rvv10 (spin) | 500 | H12N4 | 9.545 | 6 | −82.32498 |  | 0.1513 |
| VASP | r2scan+rvv10 | 600 | H12N4 | 7.247 | 4 | −82.60042 | −0.062 | 0.0246 |
| VASP | r2scan+rvv10 | 600 | H12N4 | 7.211 | 6 | −82.60067 | −0.013 | 0.0100 |
| VASP | r2scan+rvv10 | 600 | H12N4 | 7.211 | 22 | −82.60117 | −0.214 | 0.0098 |
| VASP | r2scan+rvv10 (spin) | 500 | H12N4 | 7.139 | 16 | −82.50115 |  | 0.1268 |
| VASP | r2scan+rvv10 | 600 | H12N4 | 6.924 | 10 | −82.57303 | −0.030 | 0.0196 |
| VASP | r2scan+rvv10 | 600 | H12N4 | 6.924 | 48 | −82.57322 | −0.315 | 0.0191 |
| VASP | r2scan+rvv10 (spin) | 500 | H4N1Cl1 | 9.209 | 10 | −32.53199 |  | 0.1238 |
| VASP | r2scan+rvv10 | 600 | H4N1Cl1 | 9.115 | 8 | −32.55501 | 0.042 | 0.0016 |
| VASP | r2scan+rvv10 | 600 | H4N1Cl1 | 9.115 | 28 | −32.55534 | −0.165 | 0.0026 |
| VASP | r2scan+rvv10 (spin) | 500 | Cs2Hg4Cl10 | 31.487 | 6 | −324.31768 |  | 0.0705 |
| VASP | r2scan+rvv10 | 600 | Cs2Hg4Cl10 | 29.067 | 4 | −324.54464 | 0.032 | 0.0276 |
| VASP | r2scan+rvv10 | 600 | Cs2Hg4Cl10 | 29.037 | 5 | −324.55696 | 0.005 | 0.0087 |
| VASP | r2scan+rvv10 | 600 | Cs2Hg4Cl10 | 29.037 | 18 | −324.56315 | 0.065 | 0.0083 |
| VASP | r2scan+rvv10 (spin) | 500 | H8Cl2N2 | 10.097 | 12 | −65.00589 |  | 0.1320 |
| VASP | r2scan+rvv10 | 600 | H8Cl2N2 | 9.301 | 8 | −65.09308 | 0.055 | 0.0054 |
| VASP | r2scan+rvv10 | 600 | H8Cl2N2 | 9.301 | 27 | −65.09547 | −0.109 | 0.0051 |
| VASP | r2scan+rvv10 (spin) | 500 | K4Hg2Cl8 | 29.320 | 6 | −199.33649 |  | 0.0565 |
| VASP | r2scan+rvv10 | 600 | K4Hg2Cl8 | 28.204 | 6 | −199.42075 | −0.017 | 0.0021 |
| VASP | r2scan+rvv10 | 600 | K4Hg2Cl8 | 28.204 | 16 | −199.42042 | 0.055 | 0.0032 |
